# Phonons of Cs2RbTlCl6 in DFT: Cs5K5Rb6Tl5Au6Cl18F9

Calculated with VASP (r²SCAN+rVV10) and phonopy.

## The displacements

| Run | Atom | Displacement (Å) | Energy above the undisplaced cell (meV) | Restoring force over displacement (eV/Å²) | Electronic steps |
| --- | --- | --- | --- | --- | --- |
| 1 | Cl 1 | 0.0200 −0.0000 0.0000 | 0.30 | 1.149 | 13 |
| 2 | Cl 1 | −0.0007 0.0200 −0.0000 | 0.79 | 5.236 | 13 |
| 3 | Cl 1 | −0.0051 −0.0039 0.0189 | 0.40 | 2.504 | 14 |
| 4 | Cl 2 | 0.0200 −0.0000 0.0000 | 0.91 | 3.119 | 13 |
| 5 | Cl 2 | −0.0007 0.0200 −0.0000 | 0.46 | 1.754 | 14 |
| 6 | Cl 2 | −0.0051 −0.0039 0.0189 | 0.55 | 4.069 | 13 |
| 7 | Cl 4 | 0.0200 −0.0000 0.0000 | 0.85 | 3.574 | 13 |
| 8 | Cl 4 | −0.0007 0.0200 −0.0000 | 0.28 | 1.892 | 14 |
| 9 | Cl 4 | −0.0051 −0.0039 0.0189 | 0.54 | 2.161 | 13 |
| 10 | Cl 7 | 0.0200 −0.0000 0.0000 | 0.18 | 0.906 | 13 |
| 11 | Cl 7 | −0.0007 0.0200 −0.0000 | 0.64 | 4.429 | 13 |
| 12 | Cl 7 | −0.0051 −0.0039 0.0189 | 0.33 | 2.401 | 14 |
| 13 | Cl 8 | 0.0200 −0.0000 0.0000 | 0.91 | 3.773 | 13 |
| 14 | Cl 8 | −0.0007 0.0200 −0.0000 | 0.72 | 2.918 | 13 |
| 15 | Cl 8 | −0.0051 −0.0039 0.0189 | 0.84 | 4.833 | 14 |
| 16 | Cl 10 | 0.0200 −0.0000 0.0000 | 0.84 | 3.720 | 13 |
| 17 | Cl 10 | −0.0007 0.0200 −0.0000 | 0.49 | 2.453 | 13 |
| 18 | Cl 10 | −0.0051 −0.0039 0.0189 | 0.46 | 1.988 | 14 |
| 19 | Cl 13 | 0.0200 −0.0000 0.0000 | 0.46 | 2.192 | 14 |
| 20 | Cl 13 | −0.0007 0.0200 −0.0000 | 0.45 | 2.398 | 13 |
| 21 | Cl 13 | −0.0051 −0.0039 0.0189 | 0.76 | 4.784 | 13 |
| 22 | Cl 14 | 0.0200 −0.0000 0.0000 | 0.96 | 3.822 | 13 |
| 23 | Cl 14 | −0.0007 0.0200 −0.0000 | 0.49 | 1.979 | 13 |
| 24 | Cl 14 | −0.0051 −0.0039 0.0189 | 0.79 | 5.043 | 13 |
| 25 | Cl 16 | 0.0200 −0.0000 0.0000 | 0.92 | 3.825 | 13 |
| 26 | Cl 16 | −0.0007 0.0200 −0.0000 | 0.23 | 1.905 | 13 |
| 27 | Cl 16 | −0.0051 −0.0039 0.0189 | 0.49 | 2.183 | 13 |
| 28 | Cl 19 | 0.0200 −0.0000 0.0000 | 0.19 | 1.229 | 13 |
| 29 | Cl 19 | −0.0007 0.0200 −0.0000 | 0.61 | 4.252 | 13 |
| 30 | Cl 19 | −0.0051 −0.0039 0.0189 | 0.53 | 2.656 | 13 |
| 31 | Cl 20 | 0.0200 −0.0000 0.0000 | 0.54 | 2.454 | 13 |
| 32 | Cl 20 | −0.0007 0.0200 −0.0000 | 1.32 | 5.589 | 13 |
| 33 | Cl 20 | −0.0051 −0.0039 0.0189 | 0.43 | 2.475 | 14 |
| 34 | Cl 22 | 0.0200 −0.0000 0.0000 | 1.07 | 4.534 | 13 |
| 35 | Cl 22 | −0.0007 0.0200 −0.0000 | 0.28 | 1.692 | 13 |
| 36 | Cl 22 | −0.0051 −0.0039 0.0189 | 0.26 | 1.186 | 14 |
| 37 | Rb 25 | 0.0200 −0.0000 0.0000 | 0.36 | 1.812 | 13 |
| 38 | Rb 25 | −0.0007 0.0200 −0.0000 | 0.64 | 3.249 | 13 |
| 39 | Rb 25 | −0.0051 −0.0039 0.0189 | 0.38 | 1.857 | 13 |
| 40 | Rb 27 | 0.0200 −0.0000 0.0000 | 0.63 | 3.105 | 14 |
| 41 | Rb 27 | −0.0007 0.0200 −0.0000 | 0.50 | 2.330 | 13 |
| 42 | Rb 27 | −0.0051 −0.0039 0.0189 | 0.66 | 3.119 | 14 |
| 43 | Cs 29 | 0.0200 −0.0000 0.0000 | 0.08 | 0.760 | 14 |
| 44 | Cs 29 | −0.0007 0.0200 −0.0000 | 0.21 | 1.044 | 14 |
| 45 | Cs 29 | −0.0051 −0.0039 0.0189 | 0.32 | 1.120 | 13 |
| 46 | Cs 31 | 0.0200 −0.0000 0.0000 | 0.27 | 1.068 | 15 |
| 47 | Cs 31 | −0.0007 0.0200 −0.0000 | 0.38 | 1.469 | 14 |
| 48 | Cs 31 | −0.0051 −0.0039 0.0189 | 0.36 | 2.131 | 14 |
| 49 | Cs 33 | 0.0200 −0.0000 0.0000 | 0.33 | 1.180 | 14 |
| 50 | Cs 33 | −0.0007 0.0200 −0.0000 | 0.20 | 1.160 | 14 |
| 51 | Cs 33 | −0.0051 −0.0039 0.0189 | 0.41 | 1.967 | 13 |
| 52 | Cs 35 | 0.0200 −0.0000 0.0000 | 0.39 | 1.796 | 14 |
| 53 | Cs 35 | −0.0007 0.0200 −0.0000 | 0.26 | 1.346 | 13 |
| 54 | Cs 35 | −0.0051 −0.0039 0.0189 | 0.22 | 0.953 | 14 |
| 55 | Tl 37 | 0.0200 −0.0000 0.0000 | 1.54 | 7.700 | 14 |
| 56 | Tl 37 | −0.0007 0.0200 −0.0000 | 1.89 | 9.453 | 14 |
| 57 | Tl 37 | −0.0051 −0.0039 0.0189 | 2.24 | 11.233 | 14 |
| 58 | Tl 38 | 0.0200 −0.0000 0.0000 | 1.60 | 8.569 | 14 |
| 59 | Tl 38 | −0.0007 0.0200 −0.0000 | 1.89 | 9.545 | 14 |
| 60 | Tl 38 | −0.0051 −0.0039 0.0189 | 1.98 | 9.566 | 14 |
| 61 | Tl 39 | 0.0200 −0.0000 0.0000 | 1.84 | 9.187 | 14 |
| 62 | Tl 39 | −0.0007 0.0200 −0.0000 | 2.00 | 9.987 | 14 |
| 63 | Tl 39 | −0.0051 −0.0039 0.0189 | 1.68 | 8.402 | 14 |
| 64 | Cl 1 | −0.0200 0.0000 −0.0000 | 0.14 | 1.046 | 13 |
| 65 | Cl 1 | 0.0007 −0.0200 0.0000 | 1.31 | 5.288 | 13 |
| 66 | Cl 1 | 0.0051 0.0039 −0.0189 | 0.60 | 2.429 | 13 |
| 67 | Cl 2 | −0.0200 0.0000 −0.0000 | 0.31 | 2.972 | 13 |
| 68 | Cl 2 | 0.0007 −0.0200 0.0000 | 0.24 | 1.768 | 13 |
| 69 | Cl 2 | 0.0051 0.0039 −0.0189 | 1.09 | 4.179 | 13 |
| 70 | Cl 4 | −0.0200 0.0000 −0.0000 | 0.54 | 3.365 | 14 |
| 71 | Cl 4 | 0.0007 −0.0200 0.0000 | 0.48 | 1.914 | 13 |
| 72 | Cl 4 | 0.0051 0.0039 −0.0189 | 0.31 | 2.058 | 13 |
| 73 | Cl 7 | −0.0200 0.0000 −0.0000 | 0.16 | 0.797 | 13 |
| 74 | Cl 7 | 0.0007 −0.0200 0.0000 | 1.17 | 4.660 | 13 |
| 75 | Cl 7 | 0.0051 0.0039 −0.0189 | 0.63 | 2.407 | 13 |
| 76 | Cl 8 | −0.0200 0.0000 −0.0000 | 0.57 | 3.641 | 13 |
| 77 | Cl 8 | 0.0007 −0.0200 0.0000 | 0.45 | 2.925 | 13 |
| 78 | Cl 8 | 0.0051 0.0039 −0.0189 | 1.13 | 4.996 | 13 |
| 79 | Cl 10 | −0.0200 0.0000 −0.0000 | 0.61 | 3.558 | 13 |
| 80 | Cl 10 | 0.0007 −0.0200 0.0000 | 0.51 | 2.523 | 14 |
| 81 | Cl 10 | 0.0051 0.0039 −0.0189 | 0.30 | 1.821 | 14 |
| 82 | Cl 13 | −0.0200 0.0000 −0.0000 | 0.40 | 2.145 | 13 |
| 83 | Cl 13 | 0.0007 −0.0200 0.0000 | 0.49 | 2.326 | 13 |
| 84 | Cl 13 | 0.0051 0.0039 −0.0189 | 1.19 | 4.969 | 13 |
| 85 | Cl 14 | −0.0200 0.0000 −0.0000 | 0.55 | 3.726 | 13 |
| 86 | Cl 14 | 0.0007 −0.0200 0.0000 | 0.29 | 1.960 | 13 |
| 87 | Cl 14 | 0.0051 0.0039 −0.0189 | 1.27 | 5.287 | 13 |
| 88 | Cl 16 | −0.0200 0.0000 −0.0000 | 0.57 | 3.654 | 14 |
| 89 | Cl 16 | 0.0007 −0.0200 0.0000 | 0.54 | 1.920 | 13 |
| 90 | Cl 16 | 0.0051 0.0039 −0.0189 | 0.37 | 2.198 | 13 |
| 91 | Cl 19 | −0.0200 0.0000 −0.0000 | 0.30 | 1.230 | 13 |
| 92 | Cl 19 | 0.0007 −0.0200 0.0000 | 1.12 | 4.386 | 14 |
| 93 | Cl 19 | 0.0051 0.0039 −0.0189 | 0.56 | 2.821 | 13 |
| 94 | Cl 20 | −0.0200 0.0000 −0.0000 | 0.42 | 2.382 | 13 |
| 95 | Cl 20 | 0.0007 −0.0200 0.0000 | 0.86 | 5.315 | 14 |
| 96 | Cl 20 | 0.0051 0.0039 −0.0189 | 0.56 | 2.492 | 13 |
| 97 | Cl 22 | −0.0200 0.0000 −0.0000 | 0.70 | 4.297 | 14 |
| 98 | Cl 22 | 0.0007 −0.0200 0.0000 | 0.39 | 1.685 | 13 |
| 99 | Cl 22 | 0.0051 0.0039 −0.0189 | 0.20 | 1.173 | 13 |
| 100 | Rb 25 | −0.0200 0.0000 −0.0000 | 0.36 | 1.802 | 13 |
| 101 | Rb 25 | 0.0007 −0.0200 0.0000 | 0.64 | 3.168 | 14 |
| 102 | Rb 25 | 0.0051 0.0039 −0.0189 | 0.36 | 1.895 | 13 |
| 103 | Rb 27 | −0.0200 0.0000 −0.0000 | 0.62 | 3.125 | 13 |
| 104 | Rb 27 | 0.0007 −0.0200 0.0000 | 0.43 | 2.310 | 13 |
| 105 | Rb 27 | 0.0051 0.0039 −0.0189 | 0.60 | 3.149 | 14 |
| 106 | Cs 29 | −0.0200 0.0000 −0.0000 | 0.22 | 0.758 | 13 |
| 107 | Cs 29 | 0.0007 −0.0200 0.0000 | 0.21 | 1.056 | 13 |
| 108 | Cs 29 | 0.0051 0.0039 −0.0189 | 0.13 | 1.129 | 14 |
| 109 | Cs 31 | −0.0200 0.0000 −0.0000 | 0.15 | 1.058 | 14 |
| 110 | Cs 31 | 0.0007 −0.0200 0.0000 | 0.20 | 1.452 | 14 |
| 111 | Cs 31 | 0.0051 0.0039 −0.0189 | 0.50 | 2.160 | 13 |
| 112 | Cs 33 | −0.0200 0.0000 −0.0000 | 0.13 | 1.145 | 13 |
| 113 | Cs 33 | 0.0007 −0.0200 0.0000 | 0.28 | 1.201 | 14 |
| 114 | Cs 33 | 0.0051 0.0039 −0.0189 | 0.37 | 1.948 | 14 |
| 115 | Cs 35 | −0.0200 0.0000 −0.0000 | 0.33 | 1.803 | 13 |
| 116 | Cs 35 | 0.0007 −0.0200 0.0000 | 0.29 | 1.370 | 14 |
| 117 | Cs 35 | 0.0051 0.0039 −0.0189 | 0.17 | 0.995 | 14 |
| 118 | Tl 38 | −0.0200 0.0000 −0.0000 | 1.82 | 8.522 | 14 |
| 119 | Tl 38 | 0.0007 −0.0200 0.0000 | 1.93 | 9.535 | 15 |
| 120 | Tl 38 | 0.0051 0.0039 −0.0189 | 1.84 | 9.551 | 14 |
| 121 | Tl 37 | −0.0200 0.0000 −0.0000 | 1.54 | 7.700 | 14 |
| 122 | Tl 37 | 0.0007 −0.0200 0.0000 | 1.89 | 9.451 | 14 |
| 123 | Tl 37 | 0.0051 0.0039 −0.0189 | 2.24 | 11.232 | 14 |
| 124 | Tl 39 | −0.0200 0.0000 −0.0000 | 1.84 | 9.186 | 14 |
| 125 | Tl 39 | 0.0007 −0.0200 0.0000 | 2.00 | 9.989 | 14 |
| 126 | Tl 39 | 0.0051 0.0039 −0.0189 | 1.68 | 8.401 | 14 |

## The run that the report quotes

```
DAV:   8    -0.694845183958E+03    0.18112E-03   -0.30866E-04  5720   0.691E-02    0.927E-01
DAV:   9    -0.694845133934E+03    0.50024E-04   -0.25879E-04  5792   0.380E-02    0.601E-02
DAV:  10    -0.694845111918E+03    0.22016E-04   -0.32105E-05  5024   0.271E-02    0.843E-02
DAV:  11    -0.694845105882E+03    0.60361E-05   -0.19486E-05  5272   0.181E-02    0.155E-01
DAV:  12    -0.694845099194E+03    0.66870E-05   -0.10981E-05  4424   0.201E-02    0.410E-02
DAV:  13    -0.694845101082E+03   -0.18874E-05   -0.22822E-05  4456   0.112E-02    0.510E-02
DAV:  14    -0.694845100668E+03    0.41396E-06   -0.11248E-06  2400   0.490E-03
   1 F= -.69484510E+03 E0= -.69484510E+03  d E =-.465073E-26
```

```
  FREE ENERGIE OF THE ION-ELECTRON SYSTEM (eV)
  ---------------------------------------------------
  free  energy   TOTEN  =      -694.84510067 eV

  energy  without entropy=     -694.84510067  energy(sigma->0) =     -694.84510067
 POSITION                                       TOTAL-FORCE (eV/Angst)
 -----------------------------------------------------------------------------------
     -1.59317      7.05647      8.20904         0.003442      0.047835      0.050399
     -0.01803      2.22301      1.73693        -0.013578     -0.006467      0.006142
      5.46919      3.57780      4.58389         0.009877      0.020300      0.034390
      0.23963      8.36325     11.27702        -0.007820      0.004318     -0.008763
      3.63639      2.27101      1.51591         0.005759     -0.005100      0.003787
      3.89405      8.41125     11.05599         0.015274      0.005739     -0.011199
      1.69470      5.55183      1.62840         0.000294      0.009809      0.005702
      4.26415      4.14658      8.07740        -0.054063     -0.040502      0.055966
      2.18131      5.08244     11.16453         0.000580     -0.014921     -0.015073
      3.82611      6.68390      5.32223         0.006177     -0.009864      0.009855
      0.04991      3.95037      7.47070         0.017106     -0.010044      0.019548
     -0.38813      6.48769      4.71553        -0.033519     -0.023555      0.044756
      1.19503     -0.80549      8.77510        -0.002296      0.002893      0.012905
      3.88150      8.71386      1.33940        -0.009081     -0.003778      0.003440
      2.68099     11.43976      4.01783         0.000613      0.000127     -0.009858
      4.12472      1.72463     11.50870        -0.009496      0.009019     -0.008280
     -0.24870      8.90964      1.28423         0.006929     -0.005892     -0.000918
     -0.00548      1.92041     11.45352         0.011263      0.006842     -0.011770
      5.63078     11.92498      1.46055         0.002668      0.011993      0.000968
      0.65992      9.60369      6.48606        -0.002403     -0.009596      0.003125
     -1.75476     -1.29071     11.33238        -0.002695     -0.013013     -0.005149
     -0.03477     -0.44530      5.38105        -0.007581      0.003038     -0.001879
      3.91079     11.07957      7.41187         0.009594     -0.002328      0.005137
      3.21610      1.03058      6.30686         0.003230      0.012759      0.002445
      5.29814      0.62748      3.73290         0.000408      0.003805     -0.001063
     -1.42212     10.00678      9.06002        -0.000136      0.002771      0.001663
      1.80017      8.33541      3.61117        -0.003151     -0.007085      0.001022
      2.07585      2.29886      9.18176        -0.002593     -0.003074      0.006422
     -1.77183      5.09616     11.26566         0.004642     -0.000645      0.004644
      5.64785      5.53811      1.52726        -0.001995     -0.000100      0.012740
      1.79836      3.63633      4.50003        -0.005083      0.000724     -0.002493
      2.07766      6.99793      8.29289        -0.000097      0.009973     -0.005922
      2.50489     -1.62293     11.78133        -0.004780      0.002257     -0.000012
      1.37113     12.25720      1.01159         0.004808     -0.001465      0.003048
      5.66829      9.66235      4.41646        -0.000498     -0.005318     -0.002243
     -1.79227      0.97192      8.37646         0.003216     -0.006544      0.001731
     -1.96283      5.31371      6.41447         0.054950      0.017855     -0.218795
      1.69183      3.41209      0.18300         0.006828      0.001603      0.007764
      2.18498     -1.33315      6.39684        -0.001587     -0.003242     -0.003708
      2.18419      7.22217     12.60993        -0.005207     -0.001126      0.009525
 -----------------------------------------------------------------------------------
    total drift:                                0.000063     -0.000171     -0.000017
```

## Frequencies at the wave vectors that the supercell holds, in THz

Further known sources of error: the phonons' missing dipole–dipole term.
